# Ion migration: Fe5Pd4O2F14, polymorph S8

The nominal charges in Fe5Pd4O2F14 are Fe +2, Pd +2, O -2 and F -1.

Barrier for an F vacancy to cross polymorph S8 over F's own sites only, by nudged elastic bands in the learned potential, with a nominal charge that would be screened if this is a metal, as it was in the DFT relaxation (300 sites; 50 of 50 bands converged); each is a saddle above the lowest vacancy, and ± is the change in the limiting hop's own barrier in a larger box,
  though a way in more directions may need an earlier row's hop too, and share its error; indices refer to the smallest cell (a, b, c = 5.39, 5.42, 27.74 Å; α, β, γ = 86°, 88°, 62°), whose axes needn't be the conventional cell's; hops over 2.73 Å were tried only where needed to join the sites, so a barrier may be too high
crosses                    barrier (eV)
along [0 1 0]              1.07 ± 0.03
within the (0 0 1) planes  1.13 ± 0.01
in all three directions    2.13 ± 0.03

Elements whose vacancies were not tried
O, Fe, Pd

Configurations for which the potential warned that its answers are less reliable, which the errors here leave out
in              share (%)
the bands of F  4

Not in the ±: the barriers to crossing for F may be far too high, and the easiest direction and ion may be others, since the search tried few hops beyond the shortest, and a missing hop can open an easier way.

Wall time and hardware
Nudged elastic bands of F in the learned potential, 299 to 799 atoms, 94304 configurations: 229 s on one NVIDIA H100 shared with up to 1 other run
